# A search for the full decomposition for S14: VBSO3

Its self-consistent runs, the preliminary ones and those for corrections included. Energies and band edges depend on the cutoff and k-points, and different programs and functionals share no zero
| Program | Functional | Cutoff (eV) | Cell | Å³/atom | k-points | Energy (eV) | Pressure (GPa) | Largest force (eV/Å) |
| --- | --- | --- | --- | --- | --- | --- | --- | --- |
| VASP | r2scan+rvv10 (spin) | 500 | V2B2O6 | 8.970 | 13 | −107.73004 |  | 0.0311 |
| VASP | r2scan+rvv10 (spin) | 600 | V2B2O6 | 8.882 | 13 | −107.76319 | −0.090 | 0.0002 |
| VASP | r2scan+rvv10 (spin) | 600 | V2B2O6 | 8.882 | 38 | −107.76356 | −0.096 | 0.0008 |
| VASP | r2scan+rvv10 | 500 | V2B2O6 | 8.882 | 17 | −104.93064 |  | 0.3429 |
| VASP | r2scan+rvv10 (spin) | 500 | V2B2O6 | 8.882 | 17 | −107.73449 |  | 0.0052 |
| VASP | r2scan+rvv10 (spin) | 500 | V2B2O6 | 8.882 | 17 | −107.66723 |  | 0.0211 |
| VASP | r2scan+rvv10 (spin) | 500 | V4B4O12 | 8.882 | 26 | −215.42836 |  | 0.0523 |
| VASP | r2scan+rvv10 (spin) | 500 | V2B2O6 | 8.882 | 20 | −107.73541 |  | 0.0054 |
| VASP | r2scan+rvv10 (spin) | 500 | V4B4O12 | 8.882 | 10 | −215.40261 |  | 0.0531 |
| VASP | r2scan+rvv10 (spin) | 500 | V4B4O12 | 8.882 | 26 | −215.39141 |  | 0.0513 |
| VASP | r2scan+rvv10 (spin) | 600 | V2B2O6 | 8.882 | 32 | −107.76370 | −0.097 | 0.0008 |
| VASP | r2scan+rvv10 (spin) | 500 | B24S4 | 9.025 | 10 | −215.85017 |  | 0.0757 |
| VASP | r2scan+rvv10 | 600 | B24S4 | 8.965 | 8 | −215.85985 | 0.105 | 0.0209 |
| VASP | r2scan+rvv10 | 600 | B24S4 | 8.965 | 24 | −215.86264 | 0.100 | 0.0202 |
| VASP | r2scan+rvv10 (spin) | 500 | V1B2 | 7.775 | 28 | −32.80020 |  | 0.0000 |
| VASP | r2scan+rvv10 | 600 | V1B2 | 7.730 | 32 | −32.80028 | 0.055 | 0.0000 |
| VASP | r2scan+rvv10 (spin) | 500 | V1B2 | 7.730 | 96 | −32.79836 |  | 0.0000 |
| VASP | r2scan+rvv10 | 500 | V1B2 | 7.730 | 96 | −32.79836 |  | 0.0000 |
| VASP | r2scan+rvv10 | 600 | V1B2 | 7.730 | 370 | −32.81602 | −0.159 | 0.0000 |
| VASP | r2scan+rvv10 (spin) | 500 | V3S4 | 15.619 | 18 | −87.43169 |  | 0.1229 |
| VASP | r2scan+rvv10 (spin) | 600 | V3S4 | 15.398 | 28 | −87.49429 | 0.214 | 0.0212 |
| VASP | r2scan+rvv10 | 500 | V3S4 | 15.398 | 72 | −86.66699 |  | 0.4260 |
| VASP | r2scan+rvv10 (spin) | 500 | V3S4 | 15.398 | 72 | −87.43700 |  | 0.0322 |
| VASP | r2scan+rvv10 (spin) | 500 | V3S4 | 15.398 | 72 | −87.43701 |  | 0.0338 |
| VASP | r2scan+rvv10 (spin) | 500 | V3S4 | 15.398 | 72 | −87.57552 |  | 1.1070 |
| VASP | r2scan+rvv10 (spin) | 500 | V6S8 | 15.398 | 76 | −174.94963 |  | 1.0558 |
| VASP | r2scan+rvv10 (spin) | 500 | V3S4 | 15.398 | 86 | −87.43517 |  | 0.0458 |
| VASP | r2scan+rvv10 (spin) | 500 | V6S8 | 15.398 | 39 | −175.02250 |  | 0.9478 |
| VASP | r2scan+rvv10 (spin) | 500 | V3S4 | 15.398 | 69 | −87.43676 |  | 0.0251 |
| VASP | r2scan+rvv10 (spin) | 500 | V6S8 | 15.398 | 39 | −175.12804 |  | 0.9928 |
| VASP | r2scan+rvv10 (spin) | 500 | V6S8 | 15.398 | 39 | −175.00931 |  | 0.9322 |
| VASP | r2scan+rvv10 (spin) | 500 | V3S4 | 15.398 | 72 | −87.43658 |  | 0.0267 |
| VASP | r2scan+rvv10 (spin) | 500 | V6S8 | 15.398 | 39 | −175.19979 |  | 1.0973 |
| VASP | r2scan+rvv10 (spin) | 600 | V6S8 | 16.236 | 17 | −175.80263 | −0.067 | 0.0394 |
| VASP | r2scan+rvv10 (spin) | 600 | V3S4 | 16.234 | 28 | −87.86030 | −0.008 | 0.0066 |
| VASP | r2scan+rvv10 (spin) | 600 | V6S8 | 16.236 | 64 | −175.79964 | 0.060 | 0.0526 |
| VASP | r2scan+rvv10 (spin) | 600 | V3S4 | 16.234 | 128 | −87.85829 | −0.007 | 0.0137 |
| VASP | r2scan+rvv10 (spin) | 500 | V3S4 | 16.236 | 72 | −87.49654 |  | 0.4017 |
| VASP | r2scan+rvv10 (spin) | 500 | V3S4 | 16.236 | 72 | −87.65066 |  | 0.2645 |
| VASP | r2scan+rvv10 (spin) | 500 | V6S8 | 16.236 | 61 | −175.90098 |  | 0.1601 |
| VASP | r2scan+rvv10 (spin) | 500 | V3S4 | 16.236 | 72 | −87.45386 |  | 0.1299 |
| VASP | r2scan+rvv10 (spin) | 500 | V6S8 | 16.236 | 39 | −175.70224 |  | 0.0535 |
| VASP | r2scan+rvv10 (spin) | 500 | V3S4 | 16.236 | 72 | −87.49754 |  | 0.4132 |
| VASP | r2scan+rvv10 (spin) | 500 | V6S8 | 16.236 | 61 | −175.67534 |  | 0.2679 |
| VASP | r2scan+rvv10 (spin) | 500 | V6S8 | 16.236 | 39 | −175.46255 |  | 0.2226 |
| VASP | r2scan+rvv10 (spin) | 500 | V3S4 | 16.236 | 69 | −87.49541 |  | 0.4045 |
| VASP | r2scan+rvv10 (spin) | 600 | V6S8 | 16.409 | 26 | −176.06629 | −0.015 | 0.0177 |
| VASP | r2scan+rvv10 (spin) | 600 | V6S8 | 16.409 | 61 | −176.06334 | 0.086 | 0.0096 |
| VASP | r2scan+rvv10 (spin) | 600 | V6S8 | 16.409 | 112 | −176.06371 | 0.085 | 0.0110 |

Further known sources of error: the choice of spin order or orbital filling.
